# A search for hops corrected by DFT for F1-3: KTlV6Ag2Au2O18

Its self-consistent runs
| Program | Functional | Cutoff (eV) | Cell | Å³/atom | k-points | Energy (eV) | Pressure (GPa) | Largest force (eV/Å) |
| --- | --- | --- | --- | --- | --- | --- | --- | --- |
| VASP | r2scan+rvv10 (charge +1) | 600 | K2Tl2Ag4Au5V12O36 | 13.244 | 1 | −964.19850 | −2.593 | 0.2823 |
| VASP | r2scan+rvv10 (charge +1) | 600 | K2Tl2Ag4Au5V12O36 | 13.244 | 1 | −964.22828 | −2.427 | 0.0461 |
| VASP | r2scan+rvv10 (charge +1) | 600 | K2Tl2Ag4Au5V12O36 | 13.244 | 1 | −963.04884 | −1.993 | 0.3803 |
| VASP | r2scan+rvv10 (charge +1) | 600 | K2Tl2Ag4Au5V12O36 | 13.244 | 1 | −963.12862 | −2.062 | 0.2308 |
| VASP | r2scan+rvv10 (charge +1) | 600 | K2Tl2Ag4Au5V12O36 | 13.244 | 1 | −963.20037 | −1.683 | 0.3291 |
| VASP | r2scan+rvv10 (charge +1) | 600 | K2Tl2Ag4Au5V12O36 | 13.244 | 1 | −963.26261 | −1.349 | 0.4061 |
| VASP | r2scan+rvv10 (charge +1) | 600 | K2Tl2Ag4Au5V12O36 | 13.244 | 1 | −963.28387 | −0.974 | 0.8605 |
| VASP | r2scan+rvv10 (charge +1) | 600 | K2Tl2Ag4Au5V12O36 | 13.244 | 1 | −963.22043 | −0.799 | 2.8500 |
| VASP | r2scan+rvv10 (charge +1) | 600 | K2Tl2Ag4Au5V12O36 | 13.244 | 1 | −963.40697 | −1.221 | 0.6880 |
| VASP | r2scan+rvv10 (charge +1) | 600 | K2Tl2Ag4Au5V12O36 | 13.244 | 1 | −963.42753 | −1.289 | 0.4771 |
| VASP | r2scan+rvv10 (charge +1) | 600 | K2Tl2Ag4Au5V12O36 | 13.244 | 1 | −963.44523 | −1.359 | 0.5221 |
| VASP | r2scan+rvv10 (charge +1) | 600 | K2Tl2Ag4Au5V12O36 | 13.244 | 1 | −963.45213 | −1.357 | 0.2709 |
| VASP | r2scan+rvv10 (charge +1) | 600 | K2Tl2Ag4Au5V12O36 | 13.244 | 1 | −963.23811 | −1.863 | 0.5623 |
| VASP | r2scan+rvv10 (charge +1) | 600 | K2Tl2Ag4Au5V12O36 | 13.244 | 1 | −963.31585 | −1.811 | 0.2894 |
| VASP | r2scan+rvv10 (charge +1) | 600 | K2Tl2Ag4Au5V12O36 | 13.244 | 1 | −963.32448 | −1.660 | 0.0730 |
| VASP | r2scan+rvv10 (charge +1) | 600 | K2Tl2Ag4Au5V12O36 | 13.244 | 1 | −963.27940 | −1.675 | 0.8281 |
| VASP | r2scan+rvv10 (charge +1) | 600 | K2Tl2Ag4Au5V12O36 | 13.244 | 1 | −963.33014 | −1.662 | 0.0624 |
| VASP | r2scan+rvv10 (charge +1) | 600 | K2Tl2Ag4Au5V12O36 | 13.244 | 1 | −963.31959 | −1.767 | 0.3606 |
| VASP | r2scan+rvv10 (charge +1) | 600 | K2Tl2Ag4Au5V12O36 | 13.244 | 1 | −963.37487 | −1.622 | 0.2166 |
